# A search for the voltage window for S58: Si3SnHgSe9

Its self-consistent runs, the preliminary ones and those for corrections included. Energies and band edges depend on the cutoff and k-points, and different programs and functionals share no zero
| Program | Functional | Cutoff (eV) | Cell | Å³/atom | k-points | Energy (eV) | Pressure (GPa) | Largest force (eV/Å) |
| --- | --- | --- | --- | --- | --- | --- | --- | --- |
| VASP | r2scan+rvv10 (spin) | 500 | Si4Se8 | 28.550 | 8 | −154.07810 |  | 0.0555 |
| VASP | r2scan+rvv10 | 600 | Si4Se8 | 26.765 | 6 | −154.13678 | 0.025 | 0.0063 |
| VASP | r2scan+rvv10 | 600 | Si4Se8 | 26.777 | 6 | −154.13682 | −0.002 | 0.0021 |
| VASP | r2scan+rvv10 | 600 | Si4Se8 | 26.777 | 24 | −154.15525 | 0.006 | 0.0140 |
| VASP | r2scan+rvv10 (spin) | 500 | Sn1Se2 | 27.707 | 12 | −53.91321 |  | 0.0283 |
| VASP | r2scan+rvv10 | 600 | Sn1Se2 | 26.732 | 9 | −53.85900 | −0.029 | 0.0007 |
| VASP | r2scan+rvv10 | 600 | Sn1Se2 | 26.574 | 12 | −53.92648 | −0.044 | 0.0052 |
| VASP | r2scan+rvv10 | 600 | Sn1Se2 | 26.574 | 38 | −53.95808 | −0.121 | 0.0318 |
| VASP | r2scan+rvv10 (spin) | 500 | Si1Hg2Se4 | 26.469 | 8 | −165.26540 |  | 0.0173 |
| VASP | r2scan+rvv10 | 600 | Si1Hg2Se4 | 26.104 | 5 | −165.10956 | −0.000 | 0.0024 |
| VASP | r2scan+rvv10 | 600 | Si1Hg2Se4 | 26.104 | 24 | −165.30239 | −0.265 | 0.0985 |
| VASP | r2scan+rvv10 (spin) | 500 | Si2Se4 | 31.674 | 8 | −76.92326 |  | 0.0597 |
| VASP | r2scan+rvv10 | 600 | Si2Se4 | 28.003 | 8 | −76.99636 | 0.027 | 0.0018 |
| VASP | r2scan+rvv10 | 600 | Si2Se4 | 28.027 | 8 | −76.99661 | 0.007 | 0.0023 |
| VASP | r2scan+rvv10 | 600 | Si2Se4 | 28.027 | 27 | −76.99295 | 0.039 | 0.0080 |
| VASP | r2scan+rvv10 (spin) | 500 | Sn4Se4 | 28.222 | 10 | −157.69270 |  | 0.0195 |
| VASP | r2scan+rvv10 | 600 | Sn4Se4 | 27.345 | 8 | −157.71615 | 0.095 | 0.0118 |
| VASP | r2scan+rvv10 | 600 | Sn4Se4 | 27.323 | 10 | −157.72825 | 0.039 | 0.0072 |
| VASP | r2scan+rvv10 | 600 | Sn4Se4 | 27.323 | 27 | −157.74601 | −0.043 | 0.0629 |
| VASP | r2scan+rvv10 (spin) | 500 | Li2Si1Hg1Se4 | 24.046 | 8 | −128.75017 |  | 0.0213 |
| VASP | r2scan+rvv10 | 600 | Li2Si1Hg1Se4 | 23.792 | 5 | −128.64294 | −0.098 | 0.0019 |
| VASP | r2scan+rvv10 | 600 | Li2Si1Hg1Se4 | 23.792 | 18 | −128.78104 | −0.312 | 0.0466 |
| VASP | r2scan+rvv10 (spin) | 500 | Si4Sn8Se16 | 30.193 | 4 | −469.24946 |  | 0.1205 |
| VASP | r2scan+rvv10 | 600 | Si4Sn8Se16 | 28.415 | 4 | −469.47221 | 0.006 | 0.0113 |
| VASP | r2scan+rvv10 | 600 | Si4Sn8Se16 | 28.415 | 11 | −469.57888 | −0.043 | 0.0363 |
| VASP | r2scan+rvv10 (spin) | 500 | Li8Si2Se8 | 22.358 | 6 | −184.12712 |  | 0.0249 |
| VASP | r2scan+rvv10 | 600 | Li8Si2Se8 | 22.161 | 5 | −184.09194 | −0.009 | 0.0016 |
| VASP | r2scan+rvv10 | 600 | Li8Si2Se8 | 22.161 | 12 | −184.17679 | −0.178 | 0.0279 |
